# Optical properties: Ta5Sb4As5Se8N18, polymorph S7

The nominal charges in Ta5Sb4As5Se8N18 are Ta +5, Sb +5, As +5, Se -2 and N -3.

Optical properties of Ta5Sb4As5Se8N18 in polymorph S7
Structure: S7 (P1), 40 atoms
Method: independent electrons in r²SCAN+rVV10, with an assumed damping of 0.1 eV
Left out: excitons, local fields (not in the ±; a field response has them), transitions that need a phonon, spin–orbit coupling in the spectrum, bands over 23 eV up, off-diagonal parts between bands
Not reliable: VASP's plasma energy along an axis with only two k-points, where symmetry can cancel the velocity, and so the anisotropy and the infrared along it
Not in the ±: the smearing and the few k-points, which can lower or raise VASP's plasma energy, in other structures often by over 10%
Not converged with the k-mesh: the plasma energy, and so the infrared


VASP, squared plasma energy along x, y, z (eV²; no gap; filling smeared by 0.2 eV; no spin)
6×2×2: 8.792, 0.023, 0.000
7×2×2: 3.402, 0.064, 0.000
7×3×2: 3.410, 0.078, 0.000
mean: 5.201, 0.055, -0.000
no free electrons' plasma edge (ε₁ is already positive at 0.1 eV) along: y, z

First and highest prominent peaks of the mean ε₂ between bands from 0.3 to 10 eV
3.78 eV: 8.90

Colour of reflected daylight (CIELAB)
L* 61, a* -2, b* -3

Values (of the mean spectrum of three close k-meshes; ± is their scatter, and at least the last digit; the count along a₃ wasn't varied)
Plasma energy of the free electrons, as a root mean square (eV): 1.32 ± 0.37
Greatest principal plasma energy (eV): 2.28 ± 0.65
Plasma edge along x, where ε₁ first rises through zero (eV): 0.70 ± 0.29
Reflectance at 193 nm (%): 32.2 ± 0.3
Reflectance at 450 nm (%): 30.9 ± 0.1
Reflectance at 589 nm (%): 28.1 ± 0.2
Reflectance at 1550 nm (%): 27.1 ± 5.8



Wall time and hardware
Rough PBE steps, only to start the orbitals (for the spectrum), in VASP at 600 eV, 40 atoms of S7 (P1), 28 k-points, 208 bands: 1236 s on 16 CPU cores (AMD EPYC)
r²SCAN+rVV10, self-consistent (for the spectrum), in VASP at 600 eV, 40 atoms of S7 (P1), 28 k-points, 208 bands: 2143 s on 16 CPU cores (AMD EPYC)
r²SCAN+rVV10, dielectric function at the held density (for the spectrum; 2 runs of its k-mesh series together), in VASP at 600 eV, 40 atoms of S7 (P1), 16 k-points, 432 bands: 3490 s on 16 CPU cores (AMD EPYC)
r²SCAN+rVV10, dielectric function at the held density (for the spectrum), in VASP at 600 eV, 40 atoms of S7 (P1), 22 k-points, 432 bands: 2337 s on 16 CPU cores (AMD EPYC)

Further known sources of error: the limited number of empty bands.
